# Phonons of B2O3 in DFT: Zn3BP3O12

Calculated with VASP (r²SCAN+rVV10) and phonopy.

## The displacements

| Run | Atom | Displacement (Å) | Energy above the undisplaced cell (meV) | Restoring force over displacement (eV/Å²) | Electronic steps |
| --- | --- | --- | --- | --- | --- |
| 1 | B 1 | 0.0000 0.0000 −0.0200 | 7.11 | 34.348 | 9 |
| 2 | B 1 | 0.0100 −0.0173 0.0000 | 11.03 | 54.393 | 9 |
| 3 | B 1 | −0.0100 −0.0173 0.0000 | 7.84 | 37.397 | 9 |
| 4 | O 25 | 0.0000 0.0000 −0.0200 | 4.12 | 19.639 | 9 |
| 5 | O 25 | 0.0100 −0.0173 0.0000 | 3.92 | 18.392 | 9 |
| 6 | O 25 | −0.0100 −0.0173 0.0000 | 7.43 | 36.210 | 9 |
| 7 | O 37 | 0.0100 −0.0173 0.0000 | 6.48 | 30.886 | 9 |
| 8 | O 37 | 0.0000 0.0000 −0.0200 | 7.54 | 36.458 | 9 |
| 9 | B 1 | 0.0000 0.0000 0.0200 | 7.01 | 33.800 | 9 |
| 10 | B 1 | −0.0100 0.0173 0.0000 | 10.51 | 50.870 | 9 |
| 11 | B 1 | 0.0100 0.0173 0.0000 | 7.96 | 39.095 | 9 |
| 12 | O 25 | 0.0000 0.0000 0.0200 | 4.34 | 20.150 | 9 |
| 13 | O 25 | −0.0100 0.0173 0.0000 | 3.96 | 18.516 | 9 |
| 14 | O 25 | 0.0100 0.0173 0.0000 | 7.25 | 34.708 | 9 |
| 15 | O 37 | −0.0100 0.0173 0.0000 | 6.66 | 32.353 | 9 |
| 16 | O 37 | 0.0000 0.0000 0.0200 | 7.54 | 36.464 | 9 |

## The run that the report quotes

```
DAV:   3    -0.537456843825E+03   -0.14801E-02   -0.14819E-01  5960   0.141E+00    0.636E-01
DAV:   4    -0.537461441225E+03   -0.45974E-02   -0.47617E-02  5960   0.120E+00    0.400E-01
DAV:   5    -0.537457791855E+03    0.36494E-02   -0.14747E-02  6000   0.567E-01    0.452E-02
DAV:   6    -0.537457963707E+03   -0.17185E-03   -0.64455E-04  5464   0.902E-02    0.284E-02
DAV:   7    -0.537457966751E+03   -0.30440E-05   -0.22422E-05  5744   0.246E-02    0.132E-02
DAV:   8    -0.537457963292E+03    0.34591E-05   -0.17165E-05  5944   0.211E-02    0.437E-03
DAV:   9    -0.537457962010E+03    0.12821E-05   -0.97079E-07  2712   0.661E-03
   1 F= -.53745796E+03 E0= -.53745796E+03  d E =-.538094E-31
```

```
  FREE ENERGIE OF THE ION-ELECTRON SYSTEM (eV)
  ---------------------------------------------------
  free  energy   TOTEN  =      -537.45796201 eV

  energy  without entropy=     -537.45796201  energy(sigma->0) =     -537.45796201
 POSITION                                       TOTAL-FORCE (eV/Angst)
 -----------------------------------------------------------------------------------
     -2.95072     -6.90503     -3.22102        -0.524399      0.954667     -0.059390
      1.36136     -6.88771     -3.22102         0.018549      0.004090      0.002794
     -0.79968    -10.63073     -3.22102         0.022296     -0.050795     -0.006606
     -0.79968     -3.14468     -3.22102        -0.008668     -0.008545     -0.002272
     -2.32353     -5.22118     -5.96109        -0.019875     -0.002211      0.008345
      1.99854     -5.22118     -5.96109         0.011184     -0.010213      0.006286
     -0.16250     -8.96420     -5.96109         0.015213     -0.004927     -0.003597
     -0.16250     -1.47815     -5.96109        -0.007915      0.011632      0.000056
     -1.19887     -6.60626     -0.48095        -0.025449      0.037943      0.008535
      3.12321     -6.60626     -0.48095         0.005687      0.005911     -0.003152
      0.96217    -10.34929     -0.48095         0.006363     -0.016429     -0.004904
      0.96217     -2.86323     -0.48095        -0.009753     -0.011747      0.003660
     -0.16250    -13.49396     -4.99918         0.057174     -0.037850      0.056325
     -0.16250     -6.00791     -4.99918        -0.003428      0.013853     -0.009871
     -2.32353     -9.75094     -4.99918        -0.003282     -0.024669     -0.027468
      1.99854     -9.75094     -4.99918         0.007471     -0.001039      0.001732
     -0.79968    -11.82743     -7.73926         0.005423     -0.010634     -0.000848
     -0.79968     -4.34138     -7.73926        -0.005202     -0.004532      0.001327
     -2.96072     -8.08441     -7.73926        -0.006610      0.009183      0.008789
      1.36136     -8.08441     -7.73926         0.009738     -0.001810     -0.000980
      0.96217    -12.10888     -2.25912         0.027846     -0.115922     -0.039164
      0.96217     -4.62283     -2.25912        -0.006507     -0.004527     -0.004305
     -1.19887     -8.36585     -2.25912         0.126962     -0.061212      0.086185
      3.12321     -8.36585     -2.25912        -0.004007      0.014640      0.000285
      0.63626    -12.71850     -5.79562         0.010366      0.011447     -0.020140
      0.63626     -5.23245     -5.79562        -0.004054     -0.001095     -0.002241
     -1.52478     -8.97547     -5.79562        -0.008136      0.003674      0.006196
      2.79730     -8.97547     -5.79562         0.000120     -0.002579     -0.005802
     -0.10878    -11.80487     -3.05556        -0.032960      0.041310     -0.012390
     -0.10878     -4.31881     -3.05556         0.006759      0.002596     -0.003041
     -2.26982     -8.06184     -3.05556         0.251998     -0.454531      0.044934
      2.05226     -8.06184     -3.05556        -0.007483     -0.000749     -0.002956
     -0.52749    -12.90691     -0.31549        -0.005562      0.001380      0.001574
     -0.52749     -5.42085     -0.31549         0.003885     -0.008208     -0.003256
     -2.68853     -9.16388     -0.31549         0.005669      0.003768     -0.015707
      1.63355     -9.16388     -0.31549        -0.001900      0.006263     -0.001179
     -3.99567     -6.92070     -4.11010         0.136698     -0.079540      0.089516
      0.32641     -6.92070     -4.11010        -0.010156     -0.008456      0.003965
     -1.83463    -10.66373     -4.11010        -0.007919      0.018357      0.001681
     -1.83463     -3.17767     -4.11010         0.002888      0.005856     -0.000990
      2.48745     -4.30838     -6.85017        -0.002996      0.004786     -0.000003
     -1.83463     -4.30838     -6.85017         0.006358      0.001464     -0.002236
      0.32641     -0.56535     -6.85017         0.006098     -0.006327     -0.006120
      0.32641     -8.05141     -6.85017        -0.005254     -0.001042      0.001808
      1.50822    -11.22908     -1.37003        -0.000589      0.028183      0.015709
      1.50822     -3.74303     -1.37003         0.001442      0.006474      0.000728
     -0.65282     -7.48606     -1.37003        -0.021912     -0.034391     -0.043986
      3.66926     -7.48606     -1.37003        -0.003011     -0.010197      0.001164
     -1.52478     -5.99664     -5.16465         0.014027     -0.010466      0.005346
      2.79730     -5.99664     -5.16465        -0.020087      0.008019     -0.001970
      0.63626     -9.73967     -5.16465        -0.007963      0.004517      0.002886
      0.63626     -2.25361     -5.16465         0.012286     -0.000519      0.011954
     -2.26982     -6.91027     -7.90472         0.006641     -0.009006      0.001563
      2.05226     -6.91027     -7.90472        -0.005048     -0.002927      0.003961
     -0.10878    -10.65330     -7.90472        -0.003099      0.005785      0.004439
     -0.10878     -3.16724     -7.90472         0.005958      0.004096      0.001006
     -2.68853     -5.80823     -2.42458         0.012672     -0.266371     -0.112628
      1.63355     -5.80823     -2.42458        -0.004439     -0.001342      0.004272
     -0.52749     -9.55126     -2.42458        -0.028666      0.052958      0.006004
     -0.52749     -2.06520     -2.42458         0.008561      0.001955      0.004180
 -----------------------------------------------------------------------------------
    total drift:                                0.000251     -0.000128      0.000456
```

## Frequencies at the wave vectors that the supercell holds, in THz

(0.500, 0.000, 0.000): 4.42 4.65 4.75 4.83 5.36 5.59 5.94 6.31 6.75 7.51 7.75 7.84 9.17 12.16 13.01 14.46 15.60 15.73 16.22 16.78 17.36 17.99 18.12 18.56 19.06 19.45 20.67 21.24 23.77 25.57 26.87 28.92 32.71 37.39 37.70 37.87 39.04 39.12 40.18 40.39 41.39 42.17 43.00 44.33 44.79

Further known sources of error: the form of the fit or interpolation.
